# Excerpts of the DFT runs: Ba3Sr2PbSe6O18

Calculated with VASP (r²SCAN+rVV10).

The nominal charges in Ba3Sr2PbSe6O18 are Ba +2, Sr +2, Pb +2, Se +4 and O -2.

VASP, the last line of OSZICAR for every state that had DFT:
polymorph F1, state F1-1, 60 atoms: 1 F= -.84833316E+03 E0= -.84833316E+03  d E =-.439885E-26
    E0 / atoms = -848.33316 / 60 = -14.13889 eV
polymorph F1, state S18, 60 atoms: 1 F= -.84826137E+03 E0= -.84826137E+03  d E =-.394408E-39
    E0 / atoms = -848.26137 / 60 = -14.13769 eV
polymorph F1, state F1-24, 60 atoms: 1 F= -.84822086E+03 E0= -.84822086E+03  d E =-.214024E-20
    E0 / atoms = -848.22086 / 60 = -14.13701 eV
polymorph F1, state F1-SQS, 60 atoms: 1 F= -.84818257E+03 E0= -.84818257E+03  d E =-.732343E-19
    E0 / atoms = -848.18257 / 60 = -14.13638 eV
polymorph F1, state F1-209, 60 atoms: 1 F= -.84816256E+03 E0= -.84816256E+03  d E =-.553102E-32
    E0 / atoms = -848.16256 / 60 = -14.13604 eV
polymorph F2, state F2-1, 60 atoms: 1 F= -.84777531E+03 E0= -.84777531E+03  d E =-.170159E-33
    E0 / atoms = -847.77531 / 60 = -14.12959 eV
polymorph F2, state F2-99, 60 atoms: 1 F= -.84764235E+03 E0= -.84764235E+03  d E =-.193566E-13
    E0 / atoms = -847.64235 / 60 = -14.12737 eV
polymorph F3, state F3-1, 60 atoms: 1 F= -.84762886E+03 E0= -.84762886E+03  d E =-.793618E-33
    E0 / atoms = -847.62886 / 60 = -14.12715 eV
polymorph F3, state F3-89, 60 atoms: 1 F= -.84757213E+03 E0= -.84757213E+03  d E =-.151348E-50
    E0 / atoms = -847.57213 / 60 = -14.12620 eV
polymorph F2, state F2-332, 60 atoms: 1 F= -.84755608E+03 E0= -.84755608E+03  d E =-.218083E-19
    E0 / atoms = -847.55608 / 60 = -14.12593 eV
polymorph F3, state F3-376, 60 atoms: 1 F= -.84752003E+03 E0= -.84752003E+03  d E =-.439226E-20
    E0 / atoms = -847.52003 / 60 = -14.12533 eV
polymorph F3, state F3-920, 60 atoms: 1 F= -.84745413E+03 E0= -.84745413E+03  d E =-.186689E-19
    E0 / atoms = -847.45413 / 60 = -14.12424 eV
polymorph S1347, state S1347, 60 atoms: 1 F= -.84743798E+03 E0= -.84743798E+03  d E =-.102834E-21
    E0 / atoms = -847.43798 / 60 = -14.12397 eV
polymorph F2, state F2-712, 60 atoms: 1 F= -.84741605E+03 E0= -.84741605E+03  d E =-.256232-122
    E0 / atoms = -847.41605 / 60 = -14.12360 eV
polymorph S1379, state S1380, 60 atoms: 1 F= -.84734506E+03 E0= -.84734506E+03  d E =-.586724E-27
    E0 / atoms = -847.34506 / 60 = -14.12242 eV
polymorph S1369, state S1369, 60 atoms: 1 F= -.84729519E+03 E0= -.84729519E+03  d E =-.590110E-42
    E0 / atoms = -847.29519 / 60 = -14.12159 eV
The same for the competing phases that are in no reaction up to 1200 K:
OPb, 8 atoms: 1 F= -.25541035E+03 E0= -.25541035E+03  d E =-.960669E-86
    E0 / atoms = -255.41035 / 8 = -31.92629 eV
OPb (a lone molecule), 2 atoms: 1 F= -.60481561E+02 E0= -.60481561E+02  d E =-.413880-135
    E0 / atoms = -60.48156 / 2 = -30.24078 eV

VASP's OSZICAR for state F1-1:
       N       E                     dE             d eps       ncg     rms          rms(c)
DAV:   1    -0.848603580049E+03   -0.84860E+03   -0.12913E+01  8590   0.192E+01    0.177E+01
DAV:   2    -0.848356775458E+03    0.24680E+00   -0.13996E+00  9700   0.720E+00    0.114E+01
DAV:   3    -0.848369094742E+03   -0.12319E-01   -0.67174E-01  9980   0.424E+00    0.260E+00
DAV:   4    -0.848331506245E+03    0.37588E-01   -0.23592E-01  9720   0.311E+00    0.168E+00
DAV:   5    -0.848336390278E+03   -0.48840E-02   -0.96046E-02  9420   0.900E-01    0.485E-01
DAV:   6    -0.848333209591E+03    0.31807E-02   -0.15222E-02 10120   0.670E-01    0.383E-01
DAV:   7    -0.848333695446E+03   -0.48586E-03   -0.77505E-03  9820   0.297E-01    0.235E-01
DAV:   8    -0.848333137472E+03    0.55797E-03   -0.13098E-03  9260   0.260E-01    0.684E-02
DAV:   9    -0.848333165018E+03   -0.27546E-04   -0.85082E-04  8970   0.889E-02    0.921E-02
DAV:  10    -0.848333155299E+03    0.97186E-05   -0.43866E-05  4910   0.416E-02
   1 F= -.84833316E+03 E0= -.84833316E+03  d E =-.439885E-26

VASP's OUTCAR for state F1-1, positions and forces, with the atoms in the order O O O O O O O O O O O O O O O O O O O O O O O O O O O O O O O O O O O O Se Se Se Se Se Se Se Se Se Se Se Se Sr Sr Sr Sr Ba Ba Ba Ba Ba Ba Pb Pb:
 POSITION                                       TOTAL-FORCE (eV/Angst)
 -----------------------------------------------------------------------------------
      1.89472      3.62300      3.68223         0.003684      0.000416      0.003999
      1.26463      6.15231     10.25461        -0.007398     -0.001800      0.001719
      4.43561      5.46900      2.82901        -0.000612     -0.007068     -0.005146
      6.80981      3.41249      2.40494         0.007030      0.001696     -0.000937
      1.52652      0.07236      1.33550         0.000471      0.002997      0.001311
      2.91217      7.50139      2.07658        -0.000951      0.002605     -0.001413
     -1.00507      6.43056      3.21252        -0.009668      0.000522     -0.001125
      3.58805      2.47597      2.04454        -0.005117      0.003910     -0.002893
      4.58778      6.37967      0.36027         0.002756      0.003892      0.000723
      5.27727      9.64461      0.92659        -0.001761      0.001240     -0.002824
      0.68038      5.31460      1.54818        -0.001568     -0.002635      0.006017
     -0.69688      7.43306      0.78482         0.006090      0.003470      0.000731
      5.44361      1.19686      0.17351         0.004455      0.005624      0.006720
      4.78162      3.77172      6.71779        -0.005181     -0.005116     -0.001112
      7.39073     -0.25310      9.91140         0.002978     -0.008734      0.000046
      1.37011     -2.39819      9.41495         0.008770      0.003424     -0.003926
      3.06195      4.96878      8.33702         0.003645      0.003803      0.003038
      5.96262      1.79303      9.10614         0.000168     -0.001680      0.002276
      2.09905      0.68359     10.28736        -0.004792     -0.005097     -0.003656
      5.12492      7.27105      9.07931        -0.006561      0.005614     -0.000061
      7.65651      0.65876      7.42227        -0.001435      0.000140      0.001817
     -0.32891      3.89994      8.00562        -0.001763     -0.006480     -0.004231
      3.73614     -0.45664      8.59282        -0.000858     -0.003825      0.004678
      2.36945      1.68019      7.85867         0.005762     -0.002803      0.000033
      6.97360      6.00039      7.18246         0.005871      0.007352      0.015302
     -0.36593      1.36437      3.22255        -0.004962     -0.001487     -0.001169
      0.92719      7.85818      6.31339        -0.010433      0.001539     -0.000409
      3.32606      5.77448      5.82219         0.003850      0.000261     -0.001318
      6.61597      2.52651      4.87586         0.000230     -0.003936      0.000712
      0.90184     -0.66333      5.59045         0.004610      0.006017     -0.001689
      5.62553     -1.77201      6.75193        -0.007889     -0.000765      0.000614
      0.02745      4.87310      5.57553        -0.014130      0.004162     -0.006407
      1.04550      8.79355      3.86298         0.000523      0.004478      0.002856
      3.22723      1.47436      4.46560        -0.002209     -0.005029     -0.005943
      5.75866      7.68894      5.04098        -0.000189      0.001886      0.010400
      5.93518     -0.73319      4.33738         0.007378      0.003244      0.001571
     -0.91401      5.93989      1.58624         0.005331      0.000724     -0.008400
      4.51401      6.92840      1.97413        -0.005240      0.001972      0.009093
     -0.33308      6.75528     10.29587        -0.003918      0.001244      0.001744
      3.47029      2.96867      3.67135         0.004423     -0.006871     -0.000248
      2.15721      0.17780      8.65020         0.000340      0.005226     -0.003493
      7.55732      1.19050      9.03670        -0.002421      0.005396     -0.000749
      3.18306      4.36309      6.74726        -0.005583      0.006159      0.007741
      7.02243      0.55972      0.14511         0.004650     -0.009306     -0.004864
      4.18654      8.34311      5.09817         0.005535     -0.000646     -0.011765
      2.49815     -1.24835      5.49543         0.004264     -0.008907      0.000209
      6.71134      1.95841      3.26953        -0.004924      0.005400      0.001096
     -0.10006      5.38540      7.19221         0.012560     -0.008105     -0.005354
      1.55639      6.18733      3.94766        -0.000976      0.000123     -0.000616
      2.52416      7.56945      8.38297         0.001173      0.002629      0.003225
      5.13717      3.75902      0.40488         0.000971     -0.004843     -0.005266
      6.09625      5.12514      4.81840         0.003099     -0.001368     -0.000033
      1.50165      3.43356     10.09431        -0.000832     -0.001671     -0.000724
      4.15595     -0.29328      2.19953        -0.000372      0.001317     -0.001537
      5.03447      1.01602      6.58088         0.000203     -0.001648      0.000893
      5.70569      4.52843      9.23976         0.001826      0.000067     -0.000561
     -1.59288      9.20195      3.05018         0.001304      0.001199      0.000251
      0.59309      2.11013      5.72087         0.000146     -0.001139     -0.000158
      1.01907      2.81008      1.31362         0.003186      0.002322      0.004219
      8.15232     -2.07455      7.47615        -0.005539     -0.001109     -0.005004
 -----------------------------------------------------------------------------------
    total drift:                                0.002760     -0.000735      0.004411
